# A search for the easiest sulfiding for F3-1: Mn3VSb3O13

Its self-consistent runs, the preliminary ones and those for corrections included. Energies and band edges depend on the cutoff and k-points, and different programs and functionals share no zero
| Program | Functional | Cutoff (eV) | Cell | Å³/atom | k-points | Energy (eV) | Pressure (GPa) | Largest force (eV/Å) |
| --- | --- | --- | --- | --- | --- | --- | --- | --- |
| VASP | r2scan+rvv10 (spin) | 500 | Sb8O12 | 16.799 | 8 | −300.57748 |  | 0.0782 |
| VASP | r2scan+rvv10 | 600 | Sb8O12 | 16.336 | 6 | −300.61835 | 0.066 | 0.0153 |
| VASP | r2scan+rvv10 | 600 | Sb8O12 | 16.336 | 18 | −300.62714 | 0.069 | 0.0147 |
| VASP | r2scan+rvv10 (spin) | 500 | Mn1Sb1O4 | 11.385 | 20 | −75.43772 |  | 0.0082 |
| VASP | r2scan+rvv10 (spin) | 600 | Mn1Sb1O4 | 11.268 | 20 | −75.45444 | 0.085 | 0.0106 |
| VASP | r2scan+rvv10 (spin) | 600 | Mn1Sb1O4 | 11.268 | 76 | −75.45512 | 0.079 | 0.0096 |
| VASP | r2scan+rvv10 (spin) | 500 | Mn2Sb2O8 | 11.268 | 20 | −150.98537 |  | 0.0903 |
| VASP | r2scan+rvv10 (spin) | 500 | Mn1Sb1O4 | 11.268 | 33 | −75.44542 |  | 0.0258 |
| VASP | r2scan+rvv10 (spin) | 500 | Mn2Sb2O8 | 11.268 | 18 | −151.00180 |  | 0.0720 |
| VASP | r2scan+rvv10 (spin) | 500 | Mn2Sb2O8 | 11.268 | 24 | −151.01637 |  | 0.0949 |
| VASP | r2scan+rvv10 (spin) | 500 | Mn2Sb2O8 | 11.268 | 23 | −150.90159 |  | 0.0298 |
| VASP | r2scan+rvv10 (spin) | 600 | Mn2Sb2O8 | 11.268 | 48 | −151.03919 | −0.415 | 0.1113 |
| VASP | r2scan+rvv10 (spin) | 500 | Mn2V2O7 | 12.432 | 14 | −131.02337 |  | 0.3138 |
| VASP | r2scan+rvv10 (spin) | 600 | Mn2V2O7 | 12.250 | 14 | −131.12688 | 0.186 | 0.0120 |
| VASP | r2scan+rvv10 (spin) | 600 | Mn2V2O7 | 12.250 | 60 | −131.12570 | 0.052 | 0.0187 |
| VASP | r2scan+rvv10 (spin) | 500 | Mn2V2O7 | 12.250 | 24 | −131.06689 |  | 0.0190 |
| VASP | r2scan+rvv10 (spin) | 500 | Mn2V2O7 | 12.250 | 24 | −131.06689 |  | 0.0192 |
| VASP | r2scan+rvv10 (spin) | 500 | Mn2V2O7 | 12.250 | 24 | −131.00932 |  | 0.2142 |
| VASP | r2scan+rvv10 (spin) | 500 | Mn4V4O14 | 12.250 | 14 | −262.10076 |  | 0.1362 |
| VASP | r2scan+rvv10 (spin) | 500 | Mn2V2O7 | 12.250 | 28 | −131.06632 |  | 0.0201 |
| VASP | r2scan+rvv10 (spin) | 500 | Mn4V4O14 | 12.250 | 15 | −262.13388 |  | 0.0775 |
| VASP | r2scan+rvv10 (spin) | 500 | Mn4V4O14 | 12.250 | 28 | −262.04773 |  | 0.2030 |
| VASP | r2scan+rvv10 (spin) | 500 | Mn2V2O7 | 12.250 | 34 | −131.06693 |  | 0.0201 |
| VASP | r2scan+rvv10 (spin) | 600 | Mn2V2O7 | 12.250 | 46 | −131.12564 | 0.057 | 0.0187 |
| VASP | r2scan+rvv10 (spin) | 500 | Mn16O24 | 10.415 | 4 | −453.12808 |  | 4.1524 |
| VASP | r2scan+rvv10 (spin) | 600 | Mn16O24 | 10.373 | 4 | −480.54114 | −0.032 | 0.0268 |
| VASP | r2scan+rvv10 (spin) | 500 | Mn16O24 | 10.373 | 7 | −478.94513 |  | 0.3859 |
| VASP | r2scan+rvv10 (spin) | 500 | Mn16O24 | 10.373 | 7 | −480.37060 |  | 0.0351 |
| VASP | r2scan+rvv10 (spin) | 500 | Mn16O24 | 10.373 | 14 | −479.34909 |  | 0.3764 |
| VASP | r2scan+rvv10 (spin) | 600 | Mn16O24 | 10.337 | 10 | −479.95910 | 0.029 | 0.0285 |
| VASP | r2scan+rvv10 (spin) | 600 | Mn16O24 | 10.373 | 11 | −480.52869 | −0.046 | 0.0258 |
| VASP | r2scan+rvv10 (spin) | 600 | Mn16O24 | 10.337 | 21 | −479.95961 | 0.055 | 0.0287 |
| VASP | r2scan+rvv10 (spin) | 500 | Sb4O8 | 12.907 | 13 | −166.10136 |  | 0.0462 |
| VASP | r2scan+rvv10 | 600 | Sb4O8 | 12.715 | 12 | −166.12668 | −0.070 | 0.0112 |
| VASP | r2scan+rvv10 | 600 | Sb4O8 | 12.715 | 42 | −166.12363 | −0.074 | 0.0109 |
| VASP | r2scan+rvv10 (spin) | 500 | Mn2Sb2O8 | 10.915 | 9 | −150.97818 |  | 0.1347 |
| VASP | r2scan+rvv10 (spin) | 600 | Mn2Sb2O8 | 10.947 | 13 | −150.99201 | −0.103 | 0.0242 |
| VASP | r2scan+rvv10 (spin) | 500 | Mn2Sb2O8 | 10.947 | 18 | −150.56889 |  | 1.1502 |
| VASP | r2scan+rvv10 (spin) | 500 | Mn2Sb2O8 | 10.947 | 18 | −150.99429 |  | 0.0436 |
| VASP | r2scan+rvv10 (spin) | 500 | Mn4Sb4O16 | 10.947 | 18 | −301.52379 |  | 0.6060 |
| VASP | r2scan+rvv10 (spin) | 500 | Mn2Sb2O8 | 10.947 | 17 | −150.99310 |  | 0.0351 |
| VASP | r2scan+rvv10 (spin) | 600 | Mn2Sb2O8 | 10.815 | 13 | −150.86780 | 0.138 | 0.0282 |
| VASP | r2scan+rvv10 (spin) | 600 | Mn2Sb2O8 | 10.815 | 27 | −150.86870 | 0.131 | 0.0281 |
| VASP | r2scan+rvv10 (spin) | 600 | Mn2Sb2O8 | 10.947 | 40 | −151.00157 | −0.144 | 0.0221 |
| VASP | r2scan+rvv10 (spin) | 500 | V2Sb2O8 | 11.020 | 9 | −154.03402 |  | 0.2259 |
| VASP | r2scan+rvv10 (spin) | 600 | V2Sb2O8 | 10.955 | 13 | −154.05924 | 0.035 | 0.0255 |
| VASP | r2scan+rvv10 | 500 | V2Sb2O8 | 10.955 | 18 | −151.66959 |  | 0.8579 |
| VASP | r2scan+rvv10 (spin) | 500 | V2Sb2O8 | 10.955 | 18 | −154.03901 |  | 0.0237 |
| VASP | r2scan+rvv10 (spin) | 500 | V2Sb2O8 | 10.955 | 18 | −153.95929 |  | 0.1865 |
| VASP | r2scan+rvv10 (spin) | 500 | V4Sb4O16 | 10.955 | 18 | −307.96822 |  | 0.2200 |
| VASP | r2scan+rvv10 (spin) | 500 | V2Sb2O8 | 10.955 | 17 | −154.04298 |  | 0.0250 |
| VASP | r2scan+rvv10 (spin) | 600 | V2Sb2O8 | 10.955 | 40 | −154.05947 | −0.041 | 0.0223 |
| VASP | r2scan+rvv10 (spin) | 500 | Sb8O12 | 18.829 | 3 | −300.31482 |  | 0.0093 |
| VASP | r2scan+rvv10 | 600 | Sb8O12 | 17.179 | 3 | −300.48151 | −0.012 | 0.0021 |
| VASP | r2scan+rvv10 | 600 | Sb8O12 | 17.179 | 8 | −300.53162 | −0.084 | 0.0151 |
| VASP | r2scan+rvv10 | 600 | S1H2 | 650.000 | 1 | −14.82476 | −0.001 | 0.0001 |
| VASP | r2scan+rvv10 | 600 | O1H2 | 650.000 | 1 | −15.06425 | −0.002 | 0.0013 |
| VASP | r2scan+rvv10 | 600 | O1H2 | 650.000 | 1 | −15.06427 | −0.002 | 0.0012 |
| VASP | r2scan+rvv10 (spin) | 500 | Sb8S8O4 | 23.854 | 7 | −302.11519 |  | 0.1076 |
| VASP | r2scan+rvv10 | 600 | Sb8S8O4 | 22.263 | 6 | −302.28356 | 0.016 | 0.0047 |
| VASP | r2scan+rvv10 | 600 | Sb8S8O4 | 22.263 | 31 | −302.27253 | 0.084 | 0.0242 |
| VASP | r2scan+rvv10 (spin) | 500 | Sb8S12 | 25.811 | 8 | −302.90917 |  | 0.1090 |
| VASP | r2scan+rvv10 | 600 | Sb8S12 | 24.869 | 4 | −302.88710 | 0.019 | 0.0059 |
| VASP | r2scan+rvv10 | 600 | Sb8S12 | 24.869 | 15 | −302.95026 | 0.032 | 0.0524 |
| VASP | r2scan+rvv10 (spin) | 500 | Mn4S4O16 | 12.329 | 9 | −229.85658 |  | 0.2133 |
| VASP | r2scan+rvv10 (spin) | 600 | Mn4S4O16 | 12.118 | 6 | −230.04716 | −0.016 | 0.0132 |
| VASP | r2scan+rvv10 (spin) | 500 | Mn4S4O16 | 12.118 | 9 | −229.92733 |  | 0.0525 |
| VASP | r2scan+rvv10 (spin) | 500 | Mn4S4O16 | 12.118 | 9 | −229.89856 |  | 0.0362 |
| VASP | r2scan+rvv10 (spin) | 500 | Mn4S4O16 | 12.118 | 9 | −229.91686 |  | 0.0440 |
| VASP | r2scan+rvv10 (spin) | 500 | Mn4S4O16 | 12.118 | 9 | −229.94238 |  | 0.0611 |
| VASP | r2scan+rvv10 (spin) | 600 | Mn4S4O16 | 12.118 | 24 | −230.09184 | −0.093 | 0.0396 |
